# Phonons of V2GeF14 in DFT: V2CrGeF20

Calculated with VASP (r²SCAN+rVV10) and phonopy.

## The displacements

| Run | Atom | Displacement (Å) | Energy above the undisplaced cell (meV) | Restoring force over displacement (eV/Å²) | Electronic steps |
| --- | --- | --- | --- | --- | --- |
| 1 | F 1 | −0.0000 −0.0086 0.0180 | 1.20 | 6.356 | 13 |
| 2 | F 1 | 0.0141 −0.0142 0.0001 | 0.85 | 4.632 | 13 |
| 3 | F 1 | 0.0141 0.0141 −0.0001 | 3.03 | 15.922 | 12 |
| 4 | F 3 | −0.0000 −0.0086 0.0180 | 1.21 | 6.231 | 13 |
| 5 | F 3 | 0.0141 −0.0142 0.0001 | 3.09 | 16.011 | 13 |
| 6 | F 3 | 0.0141 0.0141 −0.0001 | 0.80 | 4.638 | 12 |
| 7 | F 9 | −0.0000 −0.0086 0.0180 | 1.51 | 7.291 | 12 |
| 8 | F 9 | 0.0141 −0.0142 0.0001 | 2.06 | 9.853 | 12 |
| 9 | F 9 | 0.0141 0.0141 −0.0001 | 2.05 | 9.912 | 13 |
| 10 | F 11 | −0.0000 −0.0086 0.0180 | 1.30 | 7.098 | 13 |
| 11 | F 11 | 0.0141 −0.0142 0.0001 | 2.01 | 9.901 | 12 |
| 12 | F 11 | 0.0141 0.0141 −0.0001 | 2.22 | 9.834 | 13 |
| 13 | F 17 | −0.0000 −0.0086 0.0180 | 6.35 | 32.521 | 12 |
| 14 | F 17 | 0.0141 −0.0142 0.0001 | 2.02 | 10.172 | 14 |
| 15 | F 17 | 0.0141 0.0141 −0.0001 | 2.24 | 10.953 | 12 |
| 16 | F 19 | −0.0000 −0.0086 0.0180 | 5.95 | 29.188 | 13 |
| 17 | F 19 | 0.0141 −0.0142 0.0001 | 2.23 | 10.953 | 13 |
| 18 | F 19 | 0.0141 0.0141 −0.0001 | 2.07 | 10.189 | 15 |
| 19 | F 25 | −0.0000 −0.0086 0.0180 | 0.84 | 4.293 | 13 |
| 20 | F 25 | 0.0141 −0.0142 0.0001 | 0.86 | 4.347 | 13 |
| 21 | F 25 | 0.0141 0.0141 −0.0001 | 5.01 | 25.385 | 11 |
| 22 | F 27 | −0.0000 −0.0086 0.0180 | 0.78 | 4.297 | 14 |
| 23 | F 27 | 0.0141 −0.0142 0.0001 | 4.75 | 23.214 | 13 |
| 24 | F 27 | 0.0141 0.0141 −0.0001 | 1.03 | 4.224 | 15 |
| 25 | F 29 | −0.0000 −0.0086 0.0180 | 2.83 | 14.570 | 13 |
| 26 | F 29 | 0.0141 −0.0142 0.0001 | 2.72 | 13.922 | 12 |
| 27 | F 29 | 0.0141 0.0141 −0.0001 | 1.36 | 7.543 | 13 |
| 28 | F 31 | −0.0000 −0.0086 0.0180 | 2.97 | 14.393 | 11 |
| 29 | F 31 | 0.0141 −0.0142 0.0001 | 1.41 | 7.508 | 11 |
| 30 | F 31 | 0.0141 0.0141 −0.0001 | 2.74 | 13.930 | 12 |
| 31 | F 37 | −0.0000 −0.0086 0.0180 | 1.28 | 6.176 | 13 |
| 32 | F 37 | 0.0141 −0.0142 0.0001 | 4.17 | 19.978 | 13 |
| 33 | F 37 | 0.0141 0.0141 −0.0001 | 1.16 | 6.763 | 12 |
| 34 | F 39 | −0.0000 −0.0086 0.0180 | 1.23 | 6.228 | 11 |
| 35 | F 39 | 0.0141 −0.0142 0.0001 | 1.23 | 6.726 | 15 |
| 36 | F 39 | 0.0141 0.0141 −0.0001 | 4.13 | 20.026 | 11 |
| 37 | F 47 | −0.0000 −0.0086 0.0180 | 1.21 | 7.044 | 11 |
| 38 | F 47 | 0.0141 −0.0142 0.0001 | 4.21 | 22.078 | 12 |
| 39 | F 47 | 0.0141 0.0141 −0.0001 | 1.08 | 4.850 | 13 |
| 40 | F 49 | −0.0000 −0.0086 0.0180 | 1.27 | 7.022 | 13 |
| 41 | F 49 | 0.0141 −0.0142 0.0001 | 1.11 | 5.044 | 12 |
| 42 | F 49 | 0.0141 0.0141 −0.0001 | 4.36 | 20.695 | 13 |
| 43 | V 57 | −0.0000 −0.0086 0.0180 | 8.57 | 44.890 | 13 |
| 44 | V 57 | 0.0141 −0.0142 0.0001 | 7.95 | 41.618 | 15 |
| 45 | V 57 | 0.0141 0.0141 −0.0001 | 10.83 | 54.070 | 13 |
| 46 | V 59 | −0.0000 −0.0086 0.0180 | 8.73 | 41.718 | 12 |
| 47 | V 59 | 0.0141 −0.0142 0.0001 | 10.85 | 54.061 | 12 |
| 48 | V 59 | 0.0141 0.0141 −0.0001 | 7.96 | 41.674 | 13 |
| 49 | Ge 65 | −0.0000 −0.0086 0.0180 | 5.79 | 29.291 | 12 |
| 50 | Ge 65 | 0.0141 −0.0142 0.0001 | 8.12 | 40.927 | 13 |
| 51 | Ge 65 | 0.0141 0.0141 −0.0001 | 5.29 | 26.732 | 11 |
| 52 | Ge 67 | −0.0000 −0.0086 0.0180 | 5.80 | 29.326 | 13 |
| 53 | Ge 67 | 0.0141 −0.0142 0.0001 | 5.28 | 26.709 | 14 |
| 54 | Ge 67 | 0.0141 0.0141 −0.0001 | 8.12 | 40.897 | 13 |
| 55 | F 1 | 0.0000 0.0086 −0.0180 | 1.23 | 6.225 | 11 |
| 56 | F 1 | −0.0141 0.0142 −0.0001 | 0.92 | 4.559 | 11 |
| 57 | F 1 | −0.0141 −0.0141 0.0001 | 3.46 | 16.933 | 13 |
| 58 | F 3 | 0.0000 0.0086 −0.0180 | 1.14 | 6.342 | 12 |
| 59 | F 3 | −0.0141 0.0142 −0.0001 | 3.36 | 16.901 | 12 |
| 60 | F 3 | −0.0141 −0.0141 0.0001 | 0.94 | 4.567 | 11 |
| 61 | F 9 | 0.0000 0.0086 −0.0180 | 1.34 | 7.120 | 13 |
| 62 | F 9 | −0.0141 0.0142 −0.0001 | 1.80 | 9.594 | 13 |
| 63 | F 9 | −0.0141 −0.0141 0.0001 | 1.99 | 10.186 | 12 |
| 64 | F 11 | 0.0000 0.0086 −0.0180 | 1.56 | 7.300 | 12 |
| 65 | F 11 | −0.0141 0.0142 −0.0001 | 2.00 | 10.170 | 13 |
| 66 | F 11 | −0.0141 −0.0141 0.0001 | 1.73 | 9.612 | 12 |
| 67 | F 17 | 0.0000 0.0086 −0.0180 | 5.96 | 29.162 | 12 |
| 68 | F 17 | −0.0141 0.0142 −0.0001 | 1.99 | 9.991 | 12 |
| 69 | F 17 | −0.0141 −0.0141 0.0001 | 2.18 | 11.180 | 12 |
| 70 | F 19 | 0.0000 0.0086 −0.0180 | 6.36 | 32.402 | 12 |
| 71 | F 19 | −0.0141 0.0142 −0.0001 | 2.15 | 11.168 | 12 |
| 72 | F 19 | −0.0141 −0.0141 0.0001 | 1.97 | 10.006 | 13 |
| 73 | F 25 | 0.0000 0.0086 −0.0180 | 0.87 | 4.148 | 11 |
| 74 | F 25 | −0.0141 0.0142 −0.0001 | 0.91 | 4.202 | 14 |
| 75 | F 25 | −0.0141 −0.0141 0.0001 | 4.74 | 23.348 | 11 |
| 76 | F 27 | 0.0000 0.0086 −0.0180 | 0.82 | 4.164 | 13 |
| 77 | F 27 | −0.0141 0.0142 −0.0001 | 4.97 | 25.387 | 12 |
| 78 | F 27 | −0.0141 −0.0141 0.0001 | 0.73 | 4.491 | 12 |
| 79 | F 29 | 0.0000 0.0086 −0.0180 | 2.95 | 14.439 | 12 |
| 80 | F 29 | −0.0141 0.0142 −0.0001 | 2.64 | 13.095 | 13 |
| 81 | F 29 | −0.0141 −0.0141 0.0001 | 1.60 | 7.266 | 13 |
| 82 | F 31 | 0.0000 0.0086 −0.0180 | 2.82 | 14.638 | 12 |
| 83 | F 31 | −0.0141 0.0142 −0.0001 | 1.55 | 7.304 | 11 |
| 84 | F 31 | −0.0141 −0.0141 0.0001 | 2.66 | 13.028 | 12 |
| 85 | F 37 | 0.0000 0.0086 −0.0180 | 1.20 | 6.243 | 11 |
| 86 | F 37 | −0.0141 0.0142 −0.0001 | 4.14 | 21.507 | 11 |
| 87 | F 37 | −0.0141 −0.0141 0.0001 | 1.55 | 6.548 | 12 |
| 88 | F 39 | 0.0000 0.0086 −0.0180 | 1.26 | 6.153 | 11 |
| 89 | F 39 | −0.0141 0.0142 −0.0001 | 1.42 | 6.564 | 11 |
| 90 | F 39 | −0.0141 −0.0141 0.0001 | 4.16 | 21.522 | 11 |
| 91 | F 47 | 0.0000 0.0086 −0.0180 | 1.58 | 6.976 | 12 |
| 92 | F 47 | −0.0141 0.0142 −0.0001 | 4.34 | 20.745 | 14 |
| 93 | F 47 | −0.0141 −0.0141 0.0001 | 0.92 | 5.160 | 12 |
| 94 | F 49 | 0.0000 0.0086 −0.0180 | 1.58 | 6.996 | 12 |
| 95 | F 49 | −0.0141 0.0142 −0.0001 | 0.94 | 4.805 | 12 |
| 96 | F 49 | −0.0141 −0.0141 0.0001 | 4.20 | 22.127 | 14 |
| 97 | V 57 | 0.0000 0.0086 −0.0180 | 8.74 | 41.734 | 12 |
| 98 | V 57 | −0.0141 0.0142 −0.0001 | 8.32 | 39.817 | 12 |
| 99 | V 57 | −0.0141 −0.0141 0.0001 | 10.70 | 53.717 | 11 |
| 100 | V 59 | 0.0000 0.0086 −0.0180 | 8.59 | 44.929 | 12 |
| 101 | V 59 | −0.0141 0.0142 −0.0001 | 10.70 | 53.728 | 12 |
| 102 | V 59 | −0.0141 −0.0141 0.0001 | 8.32 | 39.756 | 13 |
| 103 | Ge 65 | 0.0000 0.0086 −0.0180 | 5.79 | 29.291 | 12 |
| 104 | Ge 65 | −0.0141 0.0142 −0.0001 | 8.13 | 40.921 | 13 |
| 105 | Ge 65 | −0.0141 −0.0141 0.0001 | 5.29 | 26.732 | 13 |
| 106 | Ge 67 | 0.0000 0.0086 −0.0180 | 5.80 | 29.328 | 13 |
| 107 | Ge 67 | −0.0141 0.0142 −0.0001 | 5.28 | 26.736 | 11 |
| 108 | Ge 67 | −0.0141 −0.0141 0.0001 | 8.11 | 40.904 | 11 |

## The run that the report quotes

```
DAV:   6    -0.530698887683E+03   -0.45961E-03   -0.10567E-02  1312   0.121E+00    0.420E-01
DAV:   7    -0.530697900046E+03    0.98764E-03   -0.22836E-03  1328   0.601E-01    0.221E-01
DAV:   8    -0.530698013068E+03   -0.11302E-03   -0.61403E-04  1336   0.174E-01    0.155E-01
DAV:   9    -0.530698011140E+03    0.19287E-05   -0.21049E-04  1296   0.118E-01    0.101E-01
DAV:  10    -0.530698009654E+03    0.14855E-05   -0.81526E-05  1280   0.649E-02    0.338E-02
DAV:  11    -0.530698007168E+03    0.24865E-05   -0.94958E-06   640   0.436E-02    0.246E-02
DAV:  12    -0.530698007911E+03   -0.74277E-06   -0.40841E-06   528   0.268E-02
   1 F= -.53069801E+03 E0= -.53069801E+03  d E =-.483147E-14
```

```
  FREE ENERGIE OF THE ION-ELECTRON SYSTEM (eV)
  ---------------------------------------------------
  free  energy   TOTEN  =      -530.69800791 eV

  energy  without entropy=     -530.69800791  energy(sigma->0) =     -530.69800791
 POSITION                                       TOTAL-FORCE (eV/Angst)
 -----------------------------------------------------------------------------------
      7.80766     -2.49062      1.17956         0.003888      0.003462      0.002193
      7.81068      4.61807      1.14553         0.015485     -0.005540      0.021408
     11.35888      0.42103      3.12828         0.002033     -0.000359     -0.001186
      4.26106      0.42331      3.12847         0.008159      0.002096      0.003605
      6.38369     -8.74729      7.46796        -0.005425     -0.001272     -0.007762
      6.38671     -1.63859      7.43393        -0.003591     -0.024452     -0.003978
      9.93331     -4.55252      5.48502         0.003386     -0.001728      0.000254
      2.83549     -4.55024      5.48522        -0.008307      0.002281      0.000615
      9.12148     -5.46638      3.27817         0.009798      0.004164      0.006249
      9.12451      1.64231      3.24414        -0.003646      0.002680      0.000567
      5.57560      3.39840      1.02735        -0.016730     -0.008967      0.020936
      5.57258     -3.71030      1.06138        -0.000939     -0.002442     -0.000014
      5.06986     -5.77152      5.36936        -0.003094     -0.002232     -0.001037
      5.07289      1.33717      5.33533         0.022745      0.012455     -0.008332
      8.62179     -0.41891      7.55211         0.024934     -0.009707     -0.012273
      8.61876     -7.52761      7.58614         0.000456      0.003061     -0.002078
      6.55141      3.49998      5.15278         0.013207      0.406393     -0.440229
      6.54839     -3.60872      5.18681        -0.001239     -0.003648      0.000062
     10.09794     -2.58333      7.73382        -0.001690      0.003489     -0.004221
      3.00011     -2.58105      7.73401        -0.003390      0.005471     -0.005014
      7.64598     -0.52049      3.42668         0.000568      0.004283      0.001951
      7.64295     -7.62919      3.46071         0.001656     -0.000679      0.005788
     11.19426     -1.54817      0.87949         0.000881     -0.009960      0.011684
      4.09643     -1.54588      0.87968         0.003475     -0.003066      0.001942
     10.29216     -3.92475      1.31284         0.000071      0.000181      0.003443
     10.29518      3.18394      1.27882         0.001839      0.000439      0.001476
      7.45100      1.12242      5.58599         0.014516      0.001663     -0.040045
      7.44797     -5.98628      5.62002        -0.002832     -0.003125     -0.000461
      6.32419     -6.22600      7.78436         0.006894     -0.002726      0.008574
      6.32722      0.88270      7.75033         0.034906     -0.020034     -0.005251
      9.87535      0.03463      5.13690         0.005782      0.005632     -0.011161
      2.77753      0.03691      5.13710         0.011232      0.008774     -0.011850
      7.86715     -5.01191      0.86317        -0.007558      0.006820     -0.009513
      7.87018      2.09679      0.82914        -0.003936     -0.012250      0.003721
     11.41684     -4.16613      3.47640        -0.000350     -0.010672      0.021738
      4.31901     -4.16384      3.47659        -0.007918     -0.004373      0.010108
      9.04330      0.05753      1.35437        -0.005503      0.010944      0.008110
      1.94547      0.05981      1.35457        -0.000483      0.011957      0.006579
     12.59138     -2.12771      2.95144         0.003374     -0.005112      0.006086
      5.49356     -2.12543      2.95164        -0.001527     -0.005485     -0.001793
     12.24890     -4.18902      7.25893         0.137962     -0.048281     -0.117705
      5.15107     -4.18674      7.25913         0.000312     -0.010849     -0.003671
      8.70081     -2.00378      5.66186         0.004792      0.005821      0.001505
      1.60299     -2.00150      5.66206        -0.009328      0.000843     -0.005566
      6.74640      1.85707      2.99348        -0.006238      0.013522      0.012273
      6.74337     -5.25163      3.02750         0.002665      0.004451      0.002336
      9.98973     -2.07051      3.05549         0.002840     -0.005680      0.011441
      2.89191     -2.06822      3.05568         0.004552     -0.005455      0.008903
      7.75286     -4.13203      7.36253        -0.007733     -0.002938      0.007076
      0.65504     -4.12974      7.36272        -0.148292     -0.058347     -0.141150
      3.89918     -7.31316      7.33468         0.000998     -0.001139     -0.002225
      3.90221     -0.20446      7.30065        -0.008433     -0.007439     -0.006821
     11.30246     -2.06099      5.55781         0.006069      0.000255     -0.016193
      4.20464     -2.05871      5.55801        -0.006582      0.005777     -0.008477
     13.53933      0.00053      1.25077         0.018367      0.009083      0.003717
      6.44150      0.00282      1.25097         0.010607      0.004019     -0.002992
     10.06525     -1.41680      6.51652        -0.016066     -0.001320      0.037241
      2.96743     -1.41452      6.51671         0.031030     -0.005335      0.035317
      6.51782      2.34223      6.35214        -0.022383     -0.356354      0.808694
      6.51479     -4.77511      6.40421         0.008088      0.018067     -0.008322
     11.22694     -2.71469      2.09678        -0.003588      0.022798     -0.056689
      4.12911     -2.71241      2.09698        -0.011787      0.011164     -0.018332
      7.67958      0.64589      2.20929         0.007215     -0.022724     -0.022114
      7.67655     -6.46280      2.24332        -0.023197     -0.025156     -0.018817
      3.54978      1.49088      4.28983        -0.048428     -0.005481     -0.022193
      3.54676     -5.61781      4.32386         0.012137     -0.003392      0.000006
      7.09631     -3.55663      0.01682         0.002233     -0.005412      0.005193
      7.09934      3.55207     -0.01721        -0.048943      0.111086     -0.063325
 -----------------------------------------------------------------------------------
    total drift:                                0.001289      0.000129      0.000485
```

## Frequencies at the wave vectors that the supercell holds, in THz

(0.500, 0.500, 0.500): 1.28 1.31 1.70 1.72 2.09 2.10 2.27 2.29 2.33 2.35 2.56 2.57 2.84 2.86 3.08 3.11 3.51 3.53 3.56 3.57 3.87 3.91 4.13 4.17 4.68 4.70 5.02 5.06 5.12 5.14 5.35 5.35 5.80 5.82 6.01 6.07 6.50 6.51 6.87 6.90 6.97 6.99 7.14 7.19 7.69 7.72 8.07 8.08 8.19 8.21 8.56 8.58 8.91 8.91 8.97 8.99 9.14 9.15 9.24 9.24 9.55 9.58 9.77 9.78 10.38 10.40 10.75 10.76 11.05 11.05 11.19 11.19 11.55 11.57 13.95 13.96 15.60 15.61 16.04 16.06 16.52 16.53 20.05 20.09 21.32 21.34 21.38 21.42 22.57 22.59 23.51 23.52 23.55 23.56 23.94 23.95 24.22 24.23 24.72 24.73 25.31 25.31

Further known sources of error: the phonons' missing dipole–dipole term.
